# Phonons of Mg2Ga5 in DFT: MgGa2Ge20

Calculated with VASP (r²SCAN+rVV10) and phonopy.

## The displacements

| Run | Atom | Displacement (Å) | Energy above the undisplaced cell (meV) | Restoring force over displacement (eV/Å²) | Electronic steps |
| --- | --- | --- | --- | --- | --- |
| 1 | Mg 1 | 0.0000 0.0155 0.0127 | 1.17 | 3.854 | 30 |
| 2 | Ga 17 | 0.0155 0.0000 −0.0127 | 1.24 | 6.174 | 29 |
| 3 | Ga 17 | 0.0000 0.0155 0.0127 | 0.65 | 5.338 | 29 |
| 4 | Ga 33 | 0.0000 0.0155 0.0127 | 0.83 | 5.062 | 29 |
| 5 | Mg 1 | −0.0000 −0.0155 −0.0127 | 0.56 | 3.843 | 32 |
| 6 | Ga 17 | −0.0155 −0.0000 0.0127 | 1.45 | 6.286 | 28 |
| 7 | Ga 17 | −0.0000 −0.0155 −0.0127 | 1.48 | 4.984 | 29 |
| 8 | Ga 33 | −0.0000 −0.0155 −0.0127 | 1.23 | 4.961 | 30 |

## The run that the report quotes

```
DAV:  23    -0.511570386628E+03    0.19634E-03   -0.63972E-05  9032   0.643E-02    0.371E-02
DAV:  24    -0.511570434258E+03   -0.47630E-04   -0.32605E-05  7304   0.432E-02    0.441E-02
DAV:  25    -0.511570448039E+03   -0.13781E-04   -0.22650E-06  3568   0.116E-02    0.533E-02
DAV:  26    -0.511570431865E+03    0.16174E-04   -0.71214E-07  3592   0.818E-03    0.402E-02
DAV:  27    -0.511570411417E+03    0.20449E-04   -0.45868E-07  3560   0.578E-03    0.231E-02
DAV:  28    -0.511570399792E+03    0.11625E-04   -0.58308E-07  3544   0.283E-03    0.127E-02
DAV:  29    -0.511570399463E+03    0.32925E-06   -0.24436E-07  3520   0.317E-03
   1 F= -.51157040E+03 E0= -.51154415E+03  d E =-.525089E-01
```

```
  FREE ENERGIE OF THE ION-ELECTRON SYSTEM (eV)
  ---------------------------------------------------
  free  energy   TOTEN  =      -511.57039946 eV

  energy  without entropy=     -511.51789057  energy(sigma->0) =     -511.54414502
 POSITION                                       TOTAL-FORCE (eV/Angst)
 -----------------------------------------------------------------------------------
      1.72264      1.72264      3.50873        -0.018363     -0.017875     -0.000084
      5.99618      5.99618     -0.00000        -0.015288     -0.016674     -0.005722
      1.72264      1.72264     10.52620        -0.018783     -0.018451      0.000027
      5.99618     -2.55090     -0.00000        -0.018314     -0.018438     -0.000627
      5.99617      2.55090      0.00000        -0.034248      0.032930      0.011642
      1.72264     -1.72264     10.52621        -0.018743      0.019161      0.000852
      5.99617     -5.99617      0.00000        -0.018383      0.018174     -0.000022
      1.72264     -1.72264      3.50874        -0.018175      0.018438      0.000593
      2.55090     -2.55090      7.01747         0.015288     -0.016674     -0.005722
      6.82444      1.72264      3.50874         0.018363     -0.017875     -0.000084
      2.55090     -2.55090     -0.00000         0.018314     -0.018438     -0.000627
      6.82444      1.72264     -3.50874         0.018783     -0.018451      0.000027
      2.55090      2.55090      0.00000         0.034248      0.032930      0.011642
      6.82443     -1.72264      3.50874         0.018175      0.018438      0.000593
      2.55090      2.55090      7.01747         0.018383      0.018174     -0.000022
      6.82443     -1.72264     -3.50873         0.018743      0.019161      0.000852
      0.00000     -2.55145      8.29873         0.000138      0.032563     -0.009013
      4.27354      1.72209      4.79000        -0.000000      0.031813     -0.008716
      0.00000      5.99563      8.29873        -0.000138      0.032563     -0.009013
      4.27354     -6.82498      4.79000         0.000000      0.031916     -0.005942
      2.55145     -0.00000      1.28126        -0.032668      0.000873     -0.010208
      6.82498     -4.27354      4.79000        -0.032616      0.000684     -0.008419
      2.55145     -0.00000      8.29873        -0.031611     -0.000434     -0.008190
      6.82498      4.27354      4.79000        -0.031265      0.000419     -0.008669
      5.99563     -0.00000      1.28126         0.032668      0.000873     -0.010208
      1.72209      4.27354      4.79000         0.031265      0.000419     -0.008669
      5.99563     -0.00000      8.29873         0.031611     -0.000434     -0.008190
      1.72209     -4.27354      4.79000         0.032616      0.000684     -0.008419
      0.00000     -5.99563      8.29873         0.001202     -0.031966     -0.009211
      4.27354     -1.72209      4.79000        -0.000000     -0.033534     -0.010630
      0.00000      2.55145      8.29873        -0.001202     -0.031966     -0.009211
      4.27354      6.82498      4.79000        -0.000000     -0.030981     -0.008327
      4.27354      4.28899      1.45414        -0.000000     -0.094868     -0.031052
      0.00000     -0.00000     11.96765         0.000009      0.000169      0.013344
      4.27354     -4.27354      1.44144         0.000000     -0.000881      0.013717
      0.00000     -0.00000      4.95018        -0.000009      0.000169      0.013344
      4.27354     -4.27354      5.57603        -0.000000      0.005364     -0.005296
      0.00000     -0.00000      9.08476        -0.000243      0.000442     -0.013166
      4.27354      4.27354      5.57603        -0.000000      0.000291     -0.013576
      0.00000     -0.00000      2.06729         0.000243      0.000442     -0.013166
      1.72209      4.27354      2.22747         0.025529     -0.002736      0.012473
      5.99563     -0.00000      5.73621         0.032015     -0.000587      0.010035
      1.72209     -4.27354      2.22747         0.032460      0.000010      0.009279
      5.99563     -0.00000     -1.28126         0.032246     -0.000236      0.009098
      4.27354     -1.72209      2.22747        -0.000000     -0.029866      0.009443
      0.00000      2.55145      5.73621        -0.000210     -0.032344      0.009382
      4.27354      6.82498      2.22747         0.000000      0.002230      0.019640
      0.00000     -5.99563      5.73621         0.000210     -0.032344      0.009382
      4.27354      1.72209      2.22747         0.000000      0.051116      0.005793
      0.00000      5.99563      5.73621        -0.000141      0.032023      0.009633
      4.27354     -6.82498      2.22747         0.000000      0.035112      0.008895
      0.00000     -2.55145      5.73621         0.000141      0.032023      0.009633
      6.82498     -4.27354      2.22747        -0.032460      0.000010      0.009279
      2.55145     -0.00000      5.73621        -0.032015     -0.000587      0.010035
      6.82498      4.27354      2.22747        -0.025529     -0.002736      0.012473
      2.55145      0.00000     -1.28126        -0.032246     -0.000236      0.009098
 -----------------------------------------------------------------------------------
    total drift:                               -0.003229     -0.003860     -0.001798
```

## Frequencies at the wave vectors that the supercell holds, in THz

(0.500, 0.500, 0.500): 1.64 1.78 1.78 1.88 2.24 2.24 2.56 2.59 2.91 2.91 3.00 3.14 3.33 3.81 3.83 3.88 4.09 4.09 4.35 4.35 4.55 4.55 4.58 4.99 4.99 5.09 5.29 5.29 5.86 6.26 6.50 6.50 6.68 6.72 6.72 6.81 7.03 7.06 7.29 7.52 7.62 7.62

(0.250, 0.250, 0.250): 1.82 1.82 1.83 1.87 2.11 2.63 2.63 2.75 3.00 3.00 3.03 3.03 3.55 3.76 3.76 3.88 3.94 3.94 4.46 4.46 4.46 4.57 4.66 4.85 5.18 5.18 5.30 5.76 5.76 5.87 6.18 6.18 6.22 6.46 6.54 6.89 7.16 7.16 7.37 7.52 7.52 7.70
